# A search for the whole electrode reaction for F3-1: K2AgPb3AuO6

Its self-consistent runs, the preliminary ones and those for corrections included. Energies and band edges depend on the cutoff and k-points, and different programs and functionals share no zero
| Program | Functional | Cutoff (eV) | Cell | Å³/atom | k-points | Energy (eV) | Pressure (GPa) | Largest force (eV/Å) |
| --- | --- | --- | --- | --- | --- | --- | --- | --- |
| VASP | r2scan+rvv10 (spin) | 500 | Ag1Au1 | 17.604 | 24 | −68.32530 |  | 0.0000 |
| VASP | r2scan+rvv10 | 600 | Ag1Au1 | 17.096 | 60 | −68.33997 | −0.061 | 0.0000 |
| VASP | r2scan+rvv10 (spin) | 500 | Ag1Au1 | 17.096 | 120 | −68.32110 |  | 0.0000 |
| VASP | r2scan+rvv10 | 500 | Ag1Au1 | 17.096 | 120 | −68.32110 |  | 0.0000 |
| VASP | r2scan+rvv10 | 600 | Ag1Au1 | 17.096 | 275 | −68.34628 | −0.111 | 0.0000 |
| VASP | r2scan+rvv10 (spin) | 500 | Pb2O2 | 21.230 | 15 | −127.69111 |  | 0.1246 |
| VASP | r2scan+rvv10 | 600 | Pb2O2 | 19.862 | 9 | −127.71699 | 0.053 | 0.0000 |
| VASP | r2scan+rvv10 | 600 | Pb2O2 | 19.862 | 39 | −127.71954 | 0.024 | 0.0107 |
| VASP | r2scan+rvv10 (spin) | 500 | K8Pb12O28 | 15.917 | 5 | −955.35296 |  | 0.1597 |
| VASP | r2scan+rvv10 | 600 | K8Pb12O28 | 15.473 | 4 | −955.46582 | 0.044 | 0.0145 |
| VASP | r2scan+rvv10 | 600 | K8Pb12O28 | 15.473 | 12 | −955.48476 | 0.047 | 0.0145 |
| VASP | r2scan+rvv10 (spin) | 500 | K4Pb4O8 | 17.769 | 14 | −323.57803 |  | 0.0906 |
| VASP | r2scan+rvv10 | 600 | K4Pb4O8 | 17.159 | 7 | −323.61507 | 0.102 | 0.0186 |
| VASP | r2scan+rvv10 | 600 | K4Pb4O8 | 17.159 | 42 | −323.62171 | 0.092 | 0.0214 |
| VASP | r2scan+rvv10 (spin) | 500 | Li16Ag10 | 16.644 | 4 | −255.78472 |  | 0.0268 |
| VASP | r2scan+rvv10 | 600 | Li16Ag10 | 16.288 | 4 | −256.07207 | 0.005 | 0.0150 |
| VASP | r2scan+rvv10 (spin) | 500 | Li16Ag10 | 16.288 | 8 | −255.66946 |  | 0.0608 |
| VASP | r2scan+rvv10 | 500 | Li16Ag10 | 16.288 | 8 | −255.66945 |  | 0.0631 |
| VASP | r2scan+rvv10 | 600 | Li16Ag10 | 16.288 | 10 | −255.95654 | 0.003 | 0.0563 |
| VASP | r2scan+rvv10 (spin) | 500 | Li3Au1 | 15.498 | 8 | −63.04954 |  | 0.0000 |
| VASP | r2scan+rvv10 | 600 | Li3Au1 | 15.122 | 10 | −63.08870 | 0.014 | 0.0000 |
| VASP | r2scan+rvv10 | 600 | Li3Au1 | 15.122 | 72 | −63.06380 | −0.080 | 0.0000 |
| VASP | r2scan+rvv10 (spin) | 500 | Li2O1 | 7.961 | 16 | −19.90133 |  | 0.0000 |
| VASP | r2scan+rvv10 | 600 | Li2O1 | 7.968 | 10 | −19.90801 | 0.002 | 0.0000 |
| VASP | r2scan+rvv10 | 600 | Li2O1 | 7.968 | 35 | −19.90823 | 0.003 | 0.0000 |
| VASP | r2scan+rvv10 (spin) | 500 | Li30Pb8 | 19.322 | 3 | −579.78256 |  | 0.0607 |
| VASP | r2scan+rvv10 | 600 | Li30Pb8 | 19.120 | 4 | −580.10909 | 0.016 | 0.0137 |
| VASP | r2scan+rvv10 | 600 | Li30Pb8 | 19.120 | 8 | −580.08056 | −0.078 | 0.0127 |
| VASP | r2scan+rvv10 (spin) | 500 | Li3Ag1 | 16.414 | 8 | −31.29044 |  | 0.0000 |
| VASP | r2scan+rvv10 | 600 | Li3Ag1 | 16.473 | 10 | −31.33049 | 0.012 | 0.0000 |
| VASP | r2scan+rvv10 | 600 | Li3Ag1 | 16.473 | 72 | −31.31292 | −0.033 | 0.0000 |
| VASP | r2scan+rvv10 (spin) | 500 | Li30Au8 | 16.214 | 3 | −528.86465 |  | 0.0640 |
| VASP | r2scan+rvv10 | 600 | Li30Au8 | 16.251 | 4 | −529.34569 | −0.006 | 0.0126 |
| VASP | r2scan+rvv10 | 600 | Li30Au8 | 16.251 | 10 | −529.28456 | −0.121 | 0.0287 |
| VASP | r2scan+rvv10 (spin) | 500 | Li16O8 | 7.962 | 12 | −159.20865 |  | 0.0279 |
| VASP | r2scan+rvv10 | 600 | Li16O8 | 7.965 | 8 | −159.26018 | −0.021 | 0.0316 |
| VASP | r2scan+rvv10 | 600 | Li16O8 | 7.965 | 27 | −159.26097 | −0.023 | 0.0314 |
| VASP | r2scan+rvv10 (spin) | 500 | Li7Pb2 | 18.261 | 7 | −142.82864 |  | 0.0860 |
| VASP | r2scan+rvv10 | 600 | Li7Pb2 | 18.223 | 12 | −143.01987 | 0.018 | 0.0057 |
| VASP | r2scan+rvv10 | 600 | Li7Pb2 | 18.223 | 44 | −142.94911 | −0.070 | 0.0197 |
| VASP | r2scan+rvv10 (spin) | 500 | K1 | 78.046 | 8 | −8.09404 |  | 0.0000 |
| VASP | r2scan+rvv10 (spin) | 600 | K1 | 74.978 | 16 | −8.14688 | 0.006 | 0.0000 |
| VASP | r2scan+rvv10 (spin) | 600 | K1 | 75.104 | 16 | −8.14689 | 0.002 | 0.0000 |
| VASP | r2scan+rvv10 | 600 | K1 | 74.978 | 56 | −8.15328 | −0.002 | 0.0000 |
| VASP | r2scan+rvv10 (spin) | 500 | Li6Au2Ag2 | 15.642 | 12 | −163.82137 |  | 0.0758 |
| VASP | r2scan+rvv10 | 600 | Li6Au2Ag2 | 15.370 | 18 | −163.88787 | −0.010 | 0.0132 |
| VASP | r2scan+rvv10 (spin) | 500 | Li6Au2Ag2 | 15.370 | 50 | −163.78409 |  | 0.0548 |
| VASP | r2scan+rvv10 | 500 | Li6Au2Ag2 | 15.370 | 50 | −163.78409 |  | 0.0627 |
| VASP | r2scan+rvv10 | 600 | Li6Au2Ag2 | 15.370 | 94 | −163.86989 | 0.087 | 0.0454 |
